# A search for the easiest sulfiding for S15: Ca2GaBr3O10

Its self-consistent runs, the preliminary ones and those for corrections included. Energies and band edges depend on the cutoff and k-points, and different programs and functionals share no zero
| Program | Functional | Cutoff (eV) | Cell | Å³/atom | k-points | Energy (eV) | Pressure (GPa) | Largest force (eV/Å) |
| --- | --- | --- | --- | --- | --- | --- | --- | --- |
| VASP | r2scan+rvv10 (spin) | 500 | O8 | 12.975 | 12 | −45.84282 |  | 0.6843 |
| VASP | r2scan+rvv10 (spin) | 600 | O8 | 16.454 | 12 | −46.56325 | 0.070 | 0.0352 |
| VASP | r2scan+rvv10 (spin) | 600 | O8 | 16.393 | 9 | −46.56359 | 0.007 | 0.0042 |
| VASP | r2scan+rvv10 | 500 | O8 | 16.393 | 9 | −40.87265 |  | 0.2181 |
| VASP | r2scan+rvv10 (spin) | 500 | O8 | 16.393 | 9 | −46.54343 |  | 0.1065 |
| VASP | r2scan+rvv10 (spin) | 500 | O8 | 16.393 | 9 | −46.54144 |  | 0.0978 |
| VASP | r2scan+rvv10 (spin) | 500 | O16 | 16.393 | 9 | −93.06973 |  | 0.0946 |
| VASP | r2scan+rvv10 (spin) | 500 | O16 | 16.393 | 10 | −93.08538 |  | 0.0902 |
| VASP | r2scan+rvv10 (spin) | 600 | O8 | 16.393 | 26 | −46.56325 | −0.108 | 0.0045 |
| VASP | r2scan+rvv10 (spin) | 500 | O8 | 12.975 | 24 | −45.84319 |  | 0.6848 |
| VASP | r2scan+rvv10 (spin) | 500 | O8 | 12.975 | 24 | −46.15198 |  | 0.6853 |
| VASP | r2scan+rvv10 (spin) | 500 | O16 | 12.975 | 22 | −92.15458 |  | 0.7489 |
| VASP | r2scan+rvv10 (spin) | 500 | Br2Ca1O1 | 24.312 | 18 | −50.49005 |  | 0.1388 |
| VASP | r2scan+rvv10 | 600 | Br2Ca1O1 | 23.500 | 14 | −50.50792 | −0.035 | 0.0073 |
| VASP | r2scan+rvv10 | 600 | Br2Ca1O1 | 23.500 | 59 | −50.51127 | −0.054 | 0.0078 |
| VASP | r2scan+rvv10 (spin) | 500 | Br2Ca2Ga2O4 | 17.071 | 12 | −119.01819 |  | 0.1090 |
| VASP | r2scan+rvv10 | 600 | Br2Ca2Ga2O4 | 16.791 | 11 | −119.05224 | 0.014 | 0.0177 |
| VASP | r2scan+rvv10 | 600 | Br2Ca2Ga2O4 | 16.791 | 39 | −119.05462 | −0.018 | 0.0177 |
| VASP | r2scan+rvv10 (spin) | 500 | Ca1Br2 | 35.056 | 20 | −44.69833 |  | 0.0141 |
| VASP | r2scan+rvv10 | 600 | Ca1Br2 | 32.363 | 12 | −44.72710 | −0.009 | 0.0013 |
| VASP | r2scan+rvv10 | 600 | Ca1Br2 | 32.318 | 12 | −44.72714 | −0.000 | 0.0004 |
| VASP | r2scan+rvv10 | 600 | Ca1Br2 | 32.318 | 60 | −44.73030 | −0.004 | 0.0032 |
| VASP | r2scan+rvv10 (spin) | 500 | Ca2Br4 | 33.044 | 10 | −89.39726 |  | 0.0088 |
| VASP | r2scan+rvv10 | 600 | Ca2Br4 | 32.119 | 9 | −89.41488 | 0.013 | 0.0070 |
| VASP | r2scan+rvv10 | 600 | Ca2Br4 | 32.119 | 30 | −89.42229 | 0.006 | 0.0086 |
| VASP | r2scan+rvv10 | 600 | S1H2 | 650.000 | 1 | −14.82476 | −0.001 | 0.0002 |
| VASP | r2scan+rvv10 | 600 | O1H2 | 650.000 | 1 | −15.06425 | −0.002 | 0.0013 |
| VASP | r2scan+rvv10 | 600 | O1H2 | 650.000 | 1 | −15.06426 | −0.002 | 0.0012 |
| VASP | r2scan+rvv10 (spin) | 500 | Ga4O6 | 10.505 | 20 | −99.73095 |  | 0.1002 |
| VASP | r2scan+rvv10 | 600 | Ga4O6 | 10.472 | 13 | −99.74657 | 0.013 | 0.0109 |
| VASP | r2scan+rvv10 | 600 | Ga4O6 | 10.472 | 58 | −99.75135 | 0.030 | 0.0109 |
| VASP | r2scan+rvv10 (spin) | 500 | Ca2S2O8 | 12.693 | 12 | −114.36569 |  | 0.0660 |
| VASP | r2scan+rvv10 | 600 | Ca2S2O8 | 12.461 | 12 | −114.44794 | 0.017 | 0.0021 |
| VASP | r2scan+rvv10 | 600 | Ca2S2O8 | 12.461 | 32 | −114.44789 | −0.066 | 0.0023 |
| VASP | r2scan+rvv10 (spin) | 500 | Ca4S4O16 | 11.866 | 10 | −228.58282 |  | 0.1379 |
| VASP | r2scan+rvv10 | 600 | Ca4S4O16 | 11.641 | 6 | −228.72902 | 0.056 | 0.0095 |
| VASP | r2scan+rvv10 | 600 | Ca4S4O16 | 11.641 | 26 | −228.72916 | −0.040 | 0.0096 |
| VASP | r2scan+rvv10 (spin) | 500 | Ca4Ga8O16 | 10.288 | 9 | −297.17270 |  | 0.1290 |
| VASP | r2scan+rvv10 | 600 | Ca4Ga8O16 | 10.210 | 8 | −297.22159 | 0.035 | 0.0316 |
| VASP | r2scan+rvv10 | 600 | Ca4Ga8O16 | 10.210 | 24 | −297.23031 | 0.102 | 0.0323 |
